# Searches of neighbouring compositions: In3Ag3N4O16

DFT here is VASP in r²SCAN+rVV10. “The potential” is a learned interatomic potential.

InN3O9, as DFT relaxed it:
P1; a 6.820, b 7.376, c 7.523, α 70.2, β 72.5, γ 79.9
In 0.999 0.498 0.999
In 0.500 0.998 0.499
N 0.270 0.264 0.737
N 0.728 0.734 0.261
N 0.640 0.259 0.073
N 0.137 0.196 0.334
N 0.860 0.803 0.665
N 0.358 0.739 0.925
O 0.242 0.429 0.764
O 0.558 0.757 0.384
O 0.438 0.241 0.612
O 0.850 0.857 0.181
O 0.148 0.142 0.819
O 0.757 0.570 0.233
O 0.755 0.384 0.940
O 0.216 0.029 0.413
O 0.652 0.227 0.248
O 0.120 0.331 0.398
O 0.526 0.178 0.034
O 0.077 0.211 0.185
O 0.876 0.670 0.600
O 0.347 0.772 0.751
O 0.780 0.971 0.590
O 0.242 0.614 0.059
O 0.923 0.786 0.813
O 0.473 0.817 0.965
In has 6 O at 2.16–2.21 Å; N has 3 O at 1.21–1.28 Å.

The relaxation of InN3O9 on the coarser k-mesh, printed by the script:
step   energy/eV  volume/Å³  force/(eV/Å)  pressure/GPa  cycles
   1  -217.22059    338.428        0.2202         1.052       8
   2  -217.20744    331.697        0.2452         1.603      10
   3  -217.24502    339.521        0.0391        -0.168      13
   4  -217.24361    338.302        0.0582        -0.179      11
   5  -217.24584    338.484        0.0252        -0.134      11

VASP's OSZICAR for InN3O9, on the final 4×4×4 k-mesh:
       N       E                     dE             d eps       ncg     rms          rms(c)
DAV:   1    -0.217312726916E+03   -0.21731E+03   -0.39774E+00 15328   0.244E+01    0.330E+00
DAV:   2    -0.217238368039E+03    0.74359E-01   -0.41244E-01 14792   0.760E+00    0.196E+00
DAV:   3    -0.217245266861E+03   -0.68988E-02   -0.95037E-02 15768   0.250E+00    0.129E+00
DAV:   4    -0.217246303617E+03   -0.10368E-02   -0.11253E-02 15984   0.128E+00    0.405E-01
DAV:   5    -0.217246107828E+03    0.19579E-03   -0.23177E-03 15672   0.626E-01    0.788E-02
DAV:   6    -0.217246113184E+03   -0.53562E-05   -0.40517E-04 16264   0.212E-01    0.625E-02
DAV:   7    -0.217246110911E+03    0.22728E-05   -0.20345E-05  8760   0.787E-02
   1 F= -.21724611E+03 E0= -.21724611E+03  d E =-.475050E-34

InAgN4O12, as DFT relaxed it:
P1; a 5.515, b 5.561, c 7.733, α 89.7, β 82.6, γ 88.9
In 0.488 0.891 0.139
Ag 0.005 0.261 0.628
N 0.137 0.612 0.291
N 0.281 0.218 0.934
N 0.797 0.793 0.855
N 0.540 0.109 0.449
O 0.306 0.011 0.872
O 0.793 0.002 0.922
O 0.965 0.498 0.360
O 0.592 0.212 0.578
O 0.672 0.633 0.948
O 0.355 0.251 0.084
O 0.708 0.026 0.332
O 0.112 0.756 0.164
O 0.189 0.388 0.863
O 0.904 0.747 0.712
O 0.350 0.599 0.338
O 0.323 0.079 0.422
In has 8 O at 2.18–2.49 Å; Ag has 4 O at 2.31–2.48 Å; N has 3 O at 1.21–1.29 Å.

The relaxation of InAgN4O12 on the coarser k-mesh, printed by the script:
step   energy/eV  volume/Å³  force/(eV/Å)  pressure/GPa  cycles
   1  -155.35438    240.961        0.2704          0.61       9
   2  -155.36015    236.168        0.2684         0.841      12
   3   -155.3735    233.417         0.081         0.044      12
   4  -155.35782    234.483        0.3099        -0.779      11
   5  -155.37773    236.299        0.0522        -0.244      11
   6  -155.37752    235.846        0.0585        -0.136      11
   7  -155.37993    235.106        0.0342        -0.128      11
   8  -155.37939    234.384        0.0246        -0.114      11
   9  -155.38033    235.128        0.0107        -0.197      13

VASP's OSZICAR for InAgN4O12, on the final 4×4×3 k-mesh:
       N       E                     dE             d eps       ncg     rms          rms(c)
DAV:   1    -0.155392676982E+03   -0.15539E+03   -0.30328E+00  6834   0.224E+01    0.209E+00
DAV:   2    -0.155378475683E+03    0.14201E-01   -0.31664E-01  7752   0.615E+00    0.160E+00
DAV:   3    -0.155380170251E+03   -0.16946E-02   -0.41702E-02  8093   0.176E+00    0.107E+00
DAV:   4    -0.155381119630E+03   -0.94938E-03   -0.96618E-03  8592   0.123E+00    0.285E-01
DAV:   5    -0.155380199523E+03    0.92011E-03   -0.22034E-03  7796   0.569E-01    0.969E-02
DAV:   6    -0.155380256710E+03   -0.57187E-04   -0.72101E-04  8584   0.248E-01    0.560E-02
DAV:   7    -0.155380251330E+03    0.53806E-05   -0.55946E-05  7708   0.792E-02    0.151E-02
DAV:   8    -0.155380249938E+03    0.13917E-05   -0.34244E-06  3888   0.246E-02
   1 F= -.15538025E+03 E0= -.15538025E+03  d E =-.392417E-35

InAg3N6O18, as DFT relaxed it:
P1; a 6.620, b 7.045, c 8.298, α 66.7, β 76.7, γ 72.3
In 0.993 0.614 0.209
Ag 0.304 0.820 0.469
Ag 0.518 0.131 0.720
Ag 0.616 0.536 0.901
N 0.752 0.848 0.474
N 0.120 0.267 0.494
N 0.344 0.870 0.089
N 0.861 0.075 0.960
N 0.171 0.531 0.852
N 0.638 0.384 0.311
O 0.730 0.791 0.350
O 0.945 0.114 0.056
O 0.108 0.250 0.350
O 0.990 0.590 0.814
O 0.405 0.999 0.116
O 0.358 0.861 0.939
O 0.874 0.883 0.975
O 0.261 0.729 0.224
O 0.906 0.911 0.467
O 0.071 0.455 0.497
O 0.179 0.111 0.622
O 0.600 0.840 0.598
O 0.210 0.488 0.010
O 0.729 0.514 0.171
O 0.532 0.285 0.288
O 0.334 0.510 0.741
O 0.756 0.219 0.841
O 0.665 0.373 0.458
In has 7 O at 2.20–2.32 Å; Ag has 6 to 8 O at 2.34–2.77 Å; N has 3 O at 1.21–1.31 Å.

The relaxation of InAg3N6O18 on the coarser k-mesh, printed by the script:
step   energy/eV  volume/Å³  force/(eV/Å)  pressure/GPa  cycles
   1  -248.90861     343.76        0.3848         0.351       9
   2  -248.92249    336.922          0.38         0.798      11
   3  -248.91382    333.066        0.3158         0.393      12
   4  -248.93544    335.527        0.2361        -0.277      11
   5  -248.94194    338.627        0.3318          -0.8      12
   6  -248.94329    336.592        0.2286        -0.021      12
   7  -248.94391    334.576        0.2178         0.421      11
   8  -248.94748    336.356        0.1218        -0.218      11
   9  -248.94586    337.632        0.3645        -0.553      10
  10  -248.94767    336.888        0.2008        -0.109      12
  11  -248.95111     336.11        0.1077         0.027      11
  12  -248.95091    336.386        0.1285        -0.123      11
  13  -248.95703    336.242        0.0579        -0.178      12
  14  -248.95615    336.539        0.0581        -0.177      11
  15  -248.95942    335.937        0.0349        -0.066      12

VASP's OSZICAR for InAg3N6O18, on the final 4×4×3 k-mesh:
       N       E                     dE             d eps       ncg     rms          rms(c)
DAV:   1    -0.248997836790E+03   -0.24900E+03   -0.50253E+00 10960   0.226E+01    0.272E+00
DAV:   2    -0.248955580272E+03    0.42257E-01   -0.45004E-01 12536   0.671E+00    0.161E+00
DAV:   3    -0.248959977567E+03   -0.43973E-02   -0.87786E-02 13384   0.203E+00    0.939E-01
DAV:   4    -0.248960255345E+03   -0.27778E-03   -0.93962E-03 13808   0.113E+00    0.340E-01
DAV:   5    -0.248960200445E+03    0.54900E-04   -0.15480E-03 13488   0.432E-01    0.876E-02
DAV:   6    -0.248960211213E+03   -0.10769E-04   -0.24563E-04 13728   0.160E-01    0.534E-02
DAV:   7    -0.248960217125E+03   -0.59115E-05   -0.14620E-05  6888   0.644E-02
   1 F= -.24896022E+03 E0= -.24896022E+03  d E =-.203330E-22

InNO4, as DFT relaxed it:
Pcca; a 5.572, b 9.713, c 5.566, α 90.0, β 90.0, γ 90.0
In 4c 0.000 0.404 0.750
N 4c 0.000 0.865 0.250
O 4c 0.000 0.987 0.250
O 8f 0.866 0.792 0.108
O 4e 0.750 0.500 0.992
In has 6 O at 2.15–2.21 Å; N has 3 O at 1.19–1.30 Å.

The relaxation of InNO4 on the coarser k-mesh, printed by the script:
step   energy/eV  volume/Å³  force/(eV/Å)  pressure/GPa  cycles
   1  -239.14174    301.467        0.1764         1.261      10
   2   -239.1224    295.477        0.1963         2.283      12
   3  -239.16991    300.896        0.0397          0.08      16
   4   -239.1707    301.214        0.0127        -0.101      12

VASP's OSZICAR for InNO4, on the final 4×4×3 k-mesh:
       N       E                     dE             d eps       ncg     rms          rms(c)
DAV:   1    -0.239194280381E+03   -0.23919E+03   -0.45637E+00  7856   0.256E+01    0.334E+00
DAV:   2    -0.239165823186E+03    0.28457E-01   -0.45101E-01  8208   0.848E+00    0.295E+00
DAV:   3    -0.239174326435E+03   -0.85032E-02   -0.90440E-02  8208   0.378E+00    0.217E+00
DAV:   4    -0.239177799329E+03   -0.34729E-02   -0.19950E-02  7872   0.252E+00    0.563E-01
DAV:   5    -0.239177231582E+03    0.56775E-03   -0.61798E-03  7872   0.152E+00    0.753E-02
DAV:   6    -0.239177341326E+03   -0.10974E-03   -0.12082E-03  8208   0.404E-01    0.109E-01
DAV:   7    -0.239177350369E+03   -0.90424E-05   -0.20625E-04  7328   0.178E-01    0.197E-02
DAV:   8    -0.239177357802E+03   -0.74339E-05   -0.29523E-05  4712   0.100E-01    0.190E-02
DAV:   9    -0.239177359231E+03   -0.14282E-05   -0.98742E-06  3912   0.549E-02
   1 F= -.23917736E+03 E0= -.23917736E+03  d E =-.179100E-23

The lowest states of the two searches for InN3O9, in the potential:
group  atoms  Å³/atom  meV/atom
P-1       26    13.02       0.0
P63       26    11.59       1.4
P63       26    11.59       1.4
P1        52    13.09       2.4
P-1       26    12.47       4.3
P1        13    11.60       6.7
P1        13    11.60       6.7
P1        52    12.47       7.1
P1        26    12.72       7.2
P1        26    12.70       7.8
P1        52    12.42       9.4
P1        26    12.86      10.2

The lowest of them:
P1; a 6.831, b 7.373, c 7.548, α 69.9, β 72.0, γ 79.6
In 0.999 0.499 0.999
In 0.499 0.999 0.499
N 0.267 0.262 0.739
N 0.731 0.736 0.259
N 0.644 0.259 0.076
N 0.136 0.201 0.337
N 0.860 0.798 0.662
N 0.354 0.739 0.923
O 0.239 0.427 0.766
O 0.562 0.761 0.383
O 0.435 0.238 0.614
O 0.853 0.858 0.175
O 0.146 0.140 0.824
O 0.758 0.572 0.231
O 0.760 0.384 0.942
O 0.218 0.033 0.414
O 0.654 0.225 0.250
O 0.114 0.333 0.403
O 0.530 0.179 0.037
O 0.080 0.216 0.187
O 0.881 0.665 0.597
O 0.344 0.773 0.748
O 0.780 0.966 0.585
O 0.239 0.614 0.056
O 0.918 0.782 0.811
O 0.468 0.818 0.962
In has 6 O at 2.14–2.18 Å; N has 3 O at 1.20–1.28 Å.

The lowest states of the two searches for InNO4, in the potential:
group  atoms  Å³/atom  meV/atom
Pcca      24    12.56       0.0
Pcca      24    12.56       0.0
P-1       24    12.47       3.7
Cc        24    12.56       3.9
P1        24    12.59       6.1
P1        24    12.58       6.1
P1        24    12.65       6.3
P1        24    12.68       6.4
P21       12    12.30       7.8
P21       12    12.31       7.8
P-1       48    12.70       7.9
P21       12    12.40       8.7

The lowest of them:
Pcca; a 5.552, b 9.783, c 5.550, α 90.0, β 90.0, γ 90.0
In 4c 0.000 0.406 0.750
N 4c 0.000 0.860 0.250
O 4c 0.000 0.981 0.250
O 8f 0.865 0.787 0.109
O 4e 0.750 0.500 0.990
In has 6 O at 2.13–2.20 Å; N has 3 O at 1.18–1.30 Å.

The lowest states of the two searches for In2N4O13, in the potential:
group  atoms  Å³/atom  meV/atom
P1        38    12.89       0.0
P1        38    12.91       2.8
P1        38    12.93       4.8
P1        38    12.66       5.3
P1        38    13.02       5.9
P1        38    13.53       6.2
P1        38    12.81      10.8
P1        38    12.93      13.8
P1        38    13.17      13.8
P1        38    12.74      13.9
P1        38    13.03      14.4
P1        38    12.86      18.4

The lowest of them:
P1; a 6.802, b 8.877, c 8.893, α 83.7, β 74.2, γ 71.5
In 0.358 0.848 0.509
In 0.791 0.040 0.482
In 0.219 0.014 0.034
In 0.206 0.225 0.489
N 0.585 0.803 0.180
N 0.974 0.250 0.847
N 0.442 0.736 0.815
N 0.812 0.366 0.354
N 0.013 0.798 0.267
N 0.609 0.067 0.793
N 0.227 0.579 0.576
N 0.263 0.314 0.166
O 0.486 0.040 0.485
O 0.291 0.872 0.833
O 0.719 0.262 0.351
O 0.946 0.186 0.986
O 0.379 0.862 0.199
O 0.700 0.933 0.737
O 0.639 0.766 0.307
O 0.828 0.461 0.249
O 0.493 0.655 0.922
O 0.710 0.786 0.055
O 0.837 0.359 0.812
O 0.529 0.697 0.673
O 0.880 0.366 0.475
O 0.083 0.030 0.510
O 0.129 0.688 0.669
O 0.206 0.184 0.204
O 0.506 0.083 0.935
O 0.105 0.694 0.178
O 0.155 0.186 0.753
O 0.964 0.949 0.217
O 0.270 0.378 0.040
O 0.363 0.605 0.455
O 0.950 0.781 0.413
O 0.622 0.187 0.709
O 0.195 0.447 0.602
O 0.305 0.365 0.277
In has 5 to 7 O at 2.04–2.42 Å; N has 3 O at 1.19–1.33 Å.

The lowest states of the two searches for In3NO7, in the potential:
group  atoms  Å³/atom  meV/atom
P-1       22    12.81       0.0
P-1       22    12.81       0.0
P-1       22    12.88       0.3
P-1       22    12.86       0.3
P-1       22    11.39       1.7
P21       44    11.92       2.6
Pca21     44    11.95       3.2
P1        22    12.15       5.1
P1        22    12.15       5.1
Cmc21     22    12.16       7.4
P21       44    12.16       7.4
P21       44    12.16       7.5

The lowest of them:
P-1; a 6.177, b 6.247, c 8.024, α 96.8, β 111.3, γ 96.9
In 2i 0.686 0.847 0.590
In 2i 0.247 0.591 0.155
In 2i 0.792 0.395 0.313
N 2i 0.275 0.120 0.845
O 2i 0.093 0.304 0.499
O 2i 0.924 0.395 0.115
O 2i 0.923 0.912 0.152
O 2i 0.652 0.173 0.619
O 2i 0.398 0.311 0.896
O 2i 0.634 0.030 0.206
O 2i 0.557 0.632 0.721
In has 4 or 5 O at 2.04–2.40 Å; N has 3 O at 1.23–1.26 Å.

The lowest states of the two searches for InAgN4O12, in the potential:
group  atoms  Å³/atom  meV/atom
P1        18    13.39       0.0
P1        18    13.39       0.0
P1        36    12.42       2.4
P1        36    12.59       2.5
P1        36    12.60       2.8
P1        18    13.06       3.9
P1        18    13.09       3.9
P1        18    12.80       3.9
P1        18    12.70       3.9
P1        18    12.65       3.9
P1        18    12.46       4.0
P1        36    12.41       4.1

The lowest of them:
P1; a 5.573, b 5.615, c 7.768, α 89.6, β 82.5, γ 89.4
In 0.482 0.898 0.137
Ag 0.009 0.246 0.627
N 0.146 0.614 0.292
N 0.277 0.217 0.934
N 0.791 0.794 0.860
N 0.541 0.108 0.445
O 0.303 0.013 0.872
O 0.787 0.003 0.924
O 0.979 0.499 0.363
O 0.596 0.205 0.573
O 0.663 0.640 0.955
O 0.349 0.249 0.083
O 0.705 0.028 0.326
O 0.116 0.757 0.167
O 0.186 0.384 0.863
O 0.901 0.745 0.721
O 0.359 0.604 0.332
O 0.326 0.080 0.419
In has 8 O at 2.16–2.48 Å; Ag has 4 O at 2.34–2.50 Å; N has 3 O at 1.21–1.29 Å.

The lowest states of the two searches for InAg2N5O15, in the potential:
group  atoms  Å³/atom  meV/atom
P1        46    14.09       0.0
P1        46    14.11       0.0
P1        46    13.25       1.8
P1        46    13.29       3.5
P1        46    13.67       5.3
P1        46    13.23       5.6
P1        23    13.62      23.0
P1        23    14.07      23.9
P1        23    14.27      24.7
P1        46    13.45      24.7
P1        23    13.49      25.7
P1        46    14.15      27.5

The lowest of them:
P1; a 6.603, b 8.680, c 12.339, α 71.6, β 76.1, γ 80.2
In 0.994 0.120 0.818
In 0.948 0.380 0.280
Ag 0.663 0.819 0.743
Ag 0.417 0.407 0.647
Ag 0.680 0.822 0.286
Ag 0.500 0.378 0.064
N 0.843 0.463 0.851
N 0.167 0.858 0.729
N 0.942 0.331 0.611
N 0.602 0.720 0.552
N 0.294 0.248 0.919
N 0.537 0.442 0.364
N 0.124 0.659 0.168
N 0.813 0.147 0.198
N 0.751 0.921 0.994
N 0.255 0.166 0.361
O 0.840 0.309 0.905
O 0.979 0.925 0.739
O 0.724 0.559 0.902
O 0.120 0.736 0.526
O 0.679 0.849 0.530
O 0.920 0.063 0.269
O 0.959 0.511 0.757
O 0.570 0.671 0.472
O 0.217 0.172 0.017
O 0.553 0.633 0.656
O 0.280 0.925 0.764
O 0.395 0.367 0.896
O 0.924 0.439 0.524
O 0.277 0.206 0.829
O 0.785 0.269 0.687
O 0.667 0.324 0.410
O 0.124 0.556 0.117
O 0.355 0.452 0.411
O 0.026 0.619 0.273
O 0.944 0.937 0.988
O 0.121 0.268 0.637
O 0.614 0.541 0.269
O 0.670 0.014 0.910
O 0.075 0.182 0.424
O 0.657 0.822 0.075
O 0.139 0.798 0.422
O 0.397 0.071 0.395
O 0.818 0.304 0.164
O 0.275 0.265 0.256
O 0.695 0.091 0.159
In has 7 or 8 O at 2.15–2.42 Å; Ag has 5 or 7 O at 2.27–2.75 Å; N has 2 or 3 O at 1.20–1.30 Å; O–O contacts of 1.21 Å.

The lowest states of the two searches for InAg3N6O18, in the potential:
group  atoms  Å³/atom  meV/atom
P1        28    12.28       0.0
P1        56    12.63       2.0
P1        28    12.58       2.4
P1        28    12.64       2.8
P1        28    12.64       2.8
P1        56    12.75       3.2
P1        56    12.84       3.6
P1        56    12.86       3.7
P1        56    12.76       4.0
P1        56    12.75       4.6
P-1       28    12.83       4.8
P1        56    12.80       5.0

The lowest of them:
P1; a 6.670, b 7.127, c 8.357, α 66.4, β 76.6, γ 72.1
In 0.994 0.614 0.209
Ag 0.306 0.823 0.464
Ag 0.533 0.120 0.719
Ag 0.611 0.524 0.913
N 0.752 0.846 0.471
N 0.121 0.270 0.490
N 0.339 0.870 0.087
N 0.858 0.071 0.964
N 0.170 0.536 0.855
N 0.643 0.387 0.311
O 0.734 0.789 0.348
O 0.941 0.110 0.059
O 0.109 0.255 0.346
O 0.991 0.587 0.818
O 0.399 0.996 0.116
O 0.353 0.865 0.938
O 0.876 0.881 0.978
O 0.258 0.729 0.221
O 0.905 0.906 0.467
O 0.074 0.455 0.491
O 0.177 0.114 0.617
O 0.598 0.843 0.590
O 0.208 0.493 0.012
O 0.731 0.518 0.174
O 0.537 0.291 0.287
O 0.332 0.521 0.743
O 0.753 0.213 0.847
O 0.671 0.371 0.458
In has 7 O at 2.19–2.30 Å; Ag has 6 to 8 O at 2.36–2.83 Å; N has 3 O at 1.21–1.31 Å.

The lowest states of the two searches for InAg2N3O10, in the potential:
group  atoms  Å³/atom  meV/atom
P-1       32    13.30       0.0
P1        32    13.36       0.8
P1        64    13.36       0.9
P1        32    13.33       1.4
P1        32    12.91       1.9
P-1       32    13.49       3.5
P1        32    13.04      15.5
P1        32    13.02      16.1
P1        32    12.25      20.0
P1        32    12.89      20.3
P1        32    13.79      20.6
P1        64    13.11      21.5

The lowest of them:
P1; a 4.030, b 8.759, c 12.364, α 94.3, β 95.0, γ 100.6
In 0.444 0.267 0.997
In 0.059 0.552 0.003
Ag 0.383 0.396 0.336
Ag 0.663 0.881 0.618
Ag 0.846 0.940 0.382
Ag 0.123 0.425 0.663
N 0.305 0.075 0.809
N 0.961 0.642 0.463
N 0.200 0.744 0.191
N 0.820 0.661 0.790
N 0.542 0.178 0.537
N 0.682 0.159 0.210
O 0.330 0.031 0.904
O 0.057 0.517 0.475
O 0.270 0.840 0.272
O 0.544 0.516 0.001
O 0.149 0.599 0.199
O 0.354 0.220 0.800
O 0.725 0.649 0.392
O 0.175 0.788 0.096
O 0.236 0.979 0.729
O 0.779 0.173 0.608
O 0.021 0.571 0.824
O 0.410 0.054 0.478
O 0.803 0.186 0.308
O 0.959 0.304 0.999
O 0.743 0.056 0.148
O 0.760 0.764 0.852
O 0.442 0.302 0.523
O 0.481 0.249 0.176
O 0.698 0.635 0.692
O 0.096 0.764 0.523
In has 6 O at 2.04–2.42 Å; Ag has 7 O at 2.38–2.79 Å; N has 3 O at 1.21–1.30 Å.

The lowest states of the two searches for In2AgN3O11, in the potential:
group  atoms  Å³/atom  meV/atom
P1        51    12.25       0.0
P1        51    12.30       0.2
P1        34    12.41       0.3
P1        34    12.33       0.4
P1        34    12.34       0.6
P1        17    12.53       0.8
P1        17    12.84       9.8
P1        17    13.32      10.3
P1        34    12.87      11.2
P1        17    13.17      13.3
P1        51    13.03      13.8
P1        34    13.77      14.3

The lowest of them:
P1; a 8.685, b 9.216, c 9.294, α 107.9, β 101.6, γ 110.1
In 0.663 0.779 0.383
In 0.194 0.066 0.071
In 0.348 0.790 0.037
In 0.898 0.087 0.726
In 0.000 0.779 0.716
In 0.548 0.080 0.395
Ag 0.903 0.634 0.033
Ag 0.578 0.637 0.698
Ag 0.209 0.644 0.323
N 0.799 0.274 0.938
N 0.490 0.450 0.166
N 0.047 0.911 0.387
N 0.499 0.285 0.642
N 0.197 0.463 0.811
N 0.733 0.905 0.060
N 0.138 0.307 0.290
N 0.833 0.454 0.460
N 0.354 0.856 0.695
O 0.412 0.045 0.172
O 0.860 0.328 0.842
O 0.485 0.493 0.308
O 0.442 0.802 0.271
O 0.585 0.566 0.135
O 0.407 0.306 0.063
O 0.759 0.017 0.185
O 0.888 0.810 0.296
O 0.770 0.123 0.915
O 0.773 0.365 0.048
O 0.161 0.901 0.327
O 0.086 0.041 0.845
O 0.508 0.317 0.520
O 0.217 0.502 0.959
O 0.102 0.788 0.946
O 0.262 0.582 0.771
O 0.118 0.315 0.711
O 0.389 0.940 0.839
O 0.578 0.787 0.973
O 0.489 0.142 0.632
O 0.503 0.390 0.764
O 0.851 0.893 0.007
O 0.749 0.042 0.506
O 0.114 0.322 0.159
O 0.874 0.499 0.613
O 0.776 0.799 0.613
O 0.877 0.566 0.408
O 0.754 0.304 0.368
O 0.082 0.009 0.525
O 0.193 0.780 0.600
O 0.158 0.177 0.294
O 0.147 0.414 0.413
O 0.463 0.837 0.635
In has 5 or 6 O at 2.02–2.39 Å; Ag has 5 O at 2.29–2.68 Å; N has 3 O at 1.21–1.30 Å.

The lowest states of the two searches for In3AgN2O10, in the potential:
group  atoms  Å³/atom  meV/atom
P-1       32    13.63       0.0
P1        32    13.26       0.4
P-1       32    13.37       0.4
P1        32    14.04       2.8
P1        32    13.30       3.4
P1        32    13.95       3.8
P-1       32    13.77       4.4
P1        16    13.41       4.6
P1        32    13.46       4.9
P1        16    13.40       5.0
P1        32    14.00       5.3
P1        64    13.20       7.9

The lowest of them:
P-1; a 5.844, b 5.907, c 12.916, α 90.4, β 94.2, γ 101.2
In 2i 0.859 0.267 0.644
In 2i 0.734 0.163 0.363
In 2i 0.290 0.283 0.465
Ag 2i 0.628 0.837 0.060
N 2i 0.581 0.327 0.177
N 2i 0.883 0.226 0.864
O 2i 0.500 0.383 0.091
O 2i 0.902 0.193 0.958
O 2i 0.053 0.379 0.350
O 2i 0.623 0.963 0.635
O 2i 0.670 0.147 0.184
O 2i 0.581 0.444 0.257
O 2i 0.697 0.257 0.817
O 2i 0.056 0.229 0.809
O 2i 0.334 0.646 0.502
O 2i 0.135 0.129 0.591
In has 5 or 6 O at 2.04–2.42 Å; Ag has 6 O at 2.34–2.79 Å; N has 3 O at 1.23–1.28 Å.
